# The study of a defect in HSE06 for S1: Cs2SrRhCl7

Its self-consistent runs, the preliminary ones and those for corrections included. Energies and band edges depend on the cutoff and k-points, and different programs and functionals share no zero. A gap that is reported also takes in k-points off these meshes
| Program | Functional | Cutoff (eV) | Cell | Å³/atom | k-points | Energy (eV) | Band edges on its mesh (eV) | Pressure (GPa) | Largest force (eV/Å) |
| --- | --- | --- | --- | --- | --- | --- | --- | --- | --- |
| Our DFT code | r2scan+rvv10 | 500 | Cs4Sr2Rh2Cl14 | 29.487 | 9 | −57873.21958 | 3.4886 5.5250 | −0.047 | 0.0153 |
| Our DFT code | r2scan+rvv10 | 500 | Cs4Sr2Rh2Cl14 | 29.376 | 9 | −57873.22114 | 3.5326 5.5557 | −0.000 | 0.0010 |
| Our DFT code | r2scan+rvv10 | 500 | Cs4Sr2Rh2Cl14 | 29.376 | 24 | −57873.22122 | 3.5223 5.5909 | −0.000 | 0.0010 |
| Our DFT code | r2scan (the frozen core as stored) | 500 | Cs4Sr2Rh2Cl14 | 29.376 | 9 | −57897.14868 | 3.5433 5.5830 | 0.771 | 0.0142 |
| Our DFT code | r2scan (the frozen core as stored) | 500 | Cs4Sr2Rh2Cl14 | 29.376 | 24 | −57897.14874 | 3.5332 5.6170 | 0.771 | 0.0142 |
| Our DFT code | r2scan (the frozen core as stored) | 500 | Cs4Sr2Rh2Cl14 | 29.376 | 24 | −57897.14874 | 3.5332 5.6170 |  |  |
| Our DFT code | hse06 (the frozen core as stored) | 500 | Cs4Sr2Rh2Cl14 | 29.376 | 4 | −57767.49923 | 2.6393 6.1880 |  |  |
| Our DFT code | r2scan (the frozen core as stored) | 500 | Cs4Sr2Rh2Cl14 | 29.376 | 16 | −57897.14874 | 3.5433 5.5830 | 0.771 | 0.0142 |
| VASP | r2scan | 330 | Cs4Sr2Rh2Cl14 | 29.376 | 16 | −306.17518 |  | 0.752 | 0.0124 |
| VASP | r2scan+rvv10 | 330 | Cs4Sr2Rh2Cl14 | 29.376 | 16 | −300.84309 |  | 0.029 | 0.0197 |
| Our DFT code | r2scan | 500 | Cs4Sr2Rh2Cl14 | 29.376 | 9 | −57897.16923 | 3.5471 5.5874 | 0.788 | 0.0114 |
| Our DFT code | r2scan | 500 | Cs4Sr2Rh2Cl14 | 29.376 | 24 | −57897.16930 | 3.5370 5.6215 | 0.788 | 0.0114 |
| Our DFT code | r2scan | 500 | Cs4Sr2Rh2Cl14 | 29.376 | 9 | −57897.16923 | 3.5471 5.5874 |  |  |
| Our DFT code | r2scan | 500 | Cs4Sr2Rh2Cl14 | 29.376 | 14 | −57897.16926 | 3.5471 5.5873 |  |  |

Its other runs
| Program | Run | Functional | Cutoff or basis | Atoms | k-mesh | Charge | Energy (eV) | Levels round the gap (eV) |
| --- | --- | --- | --- | --- | --- | --- | --- | --- |
| VASP | supercell | pbesol | 300 eV | 66 | one point |  | −266.68876 | 0.945 0.954 2.823 2.831 |
| VASP | supercell | pbesol | 300 eV | 65 | one point | +1 | −264.75671 | 0.909 0.918 2.776 2.783 |
| VASP | supercell | pbesol | 300 eV | 65 | one point | +1 | −263.98278 | 0.948 0.977 1.477 2.739 |
| VASP | supercell | pbesol | 300 eV | 65 | one point | +1 | −263.96304 | 0.948 0.976 1.454 2.747 |
| VASP | supercell | pbesol | 300 eV | 65 | one point | -1 | −259.12544 | 1.181 2.861 2.876 2.987 |
| VASP | supercell | pbesol | 300 eV | 65 | one point | -1 | −259.12579 | 1.185 2.860 2.876 2.987 |
| VASP | supercell | pbesol | 300 eV | 65 | one point | -1 | −259.12906 | 1.180 2.858 2.873 2.983 |
| VASP | supercell | pbesol | 300 eV | 65 | one point |  | −261.99686 | 1.023 2.755 2.766 2.910; 1.048 1.056 2.877 2.884 |
| VASP | supercell | pbesol | 300 eV | 65 | one point |  | −261.99464 | 1.023 2.753 2.765 2.910; 1.046 1.056 2.875 2.883 |
| VASP | supercell | r2scan+rvv10 | 330 eV | 66 | one point |  | −902.51315 | 0.557 0.559 2.743 2.749 |
| VASP | supercell | r2scan+rvv10 | 330 eV | 65 | one point | +1 | −896.14708 | 0.531 0.547 2.696 2.703 |
| VASP | supercell distorted for a carrier | pbesol | 300 eV | 65 | one point | +1 | −263.93301 | 0.993 1.000 1.368 2.386 |
| VASP | supercell distorted for a carrier | pbesol | 300 eV | 65 | one point | +1 | −263.99221 | 0.992 0.998 1.485 2.450 |
| VASP | supercell distorted for a carrier | r2scan+rvv10 | 330 eV | 65 | one point | +1 | −895.25201 | 0.607 0.623 1.203 2.234 |
| VASP | supercell distorted for a carrier | r2scan+rvv10 | 330 eV | 65 | one point | +1 | −895.34937 | 0.599 0.616 1.355 2.296 |
| VASP | supercell | pbesol | 300 eV | 65 | one point | +1 | −264.75992 | 0.922 0.923 2.774 2.785 |
| VASP | supercell | pbesol | 300 eV | 65 | one point | +1 | −264.75632 | 0.921 0.925 2.763 2.789 |
| VASP | supercell | pbesol | 300 eV | 66 | one point |  | −266.68130 | 0.941 0.948 2.819 2.825 |
| VASP | supercell | hse06 | 330 eV | 65 | one point | +1 | −300.84166 | −0.391 −0.350 3.165 3.176 |
| VASP | supercell | hse06 | 330 eV | 66 | one point |  | −303.56755 | −0.378 −0.344 3.212 3.224 |
| VASP | supercell | hse06 | 330 eV | 65 | one point |  | −298.28514 | 0.408 1.612 3.050 3.219; 0.599 0.671 3.051 3.224 |
